# Searches of neighbouring compositions: NiH2BrN

DFT here is VASP in r²SCAN+rVV10. “The potential” is a learned interatomic potential.

Ni2H5Br3N2, as DFT relaxed it:
P1; a 7.486, b 8.595, c 10.446, α 79.2, β 79.7, γ 90.0
Ni 0.072 0.968 0.003
Ni 0.979 0.408 0.380
Ni 0.528 0.190 0.187
Ni 0.166 0.581 0.631
Ni 0.477 0.406 0.379
Ni 0.619 0.782 0.828
Ni 0.029 0.193 0.188
Ni 0.665 0.574 0.630
H 0.907 0.907 0.245
H 0.498 0.907 0.325
H 0.032 0.966 0.763
H 0.246 0.982 0.764
H 0.933 0.481 0.144
H 0.123 0.139 0.763
H 0.646 0.477 0.143
H 0.214 0.595 0.866
H 0.499 0.495 0.868
H 0.713 0.493 0.867
H 0.421 0.904 0.188
H 0.121 0.906 0.243
H 0.636 0.905 0.185
H 0.516 0.070 0.825
H 0.653 0.064 0.684
H 0.433 0.477 0.141
H 0.732 0.068 0.820
H 0.147 0.481 0.145
H 0.998 0.585 0.867
H 0.115 0.423 0.872
Br 0.819 0.762 0.006
Br 0.916 0.790 0.617
Br 0.228 0.611 0.382
Br 0.824 0.209 0.008
Br 0.919 0.367 0.630
Br 0.228 0.178 0.389
Br 0.327 0.764 0.006
Br 0.422 0.791 0.616
Br 0.728 0.607 0.381
Br 0.324 0.208 0.008
Br 0.414 0.367 0.630
Br 0.726 0.179 0.390
N 0.520 0.952 0.226
N 0.124 0.021 0.803
N 0.528 0.416 0.187
N 0.617 0.556 0.824
N 0.026 0.964 0.195
N 0.631 0.020 0.784
N 0.029 0.420 0.189
N 0.118 0.540 0.829
Ni has 6 Br/N at 1.95–2.86 Å; H has 1 N at 1.02 Å.

The relaxation of Ni2H5Br3N2 on the coarser k-mesh, printed by the script:
step   energy/eV  volume/Å³  force/(eV/Å)  pressure/GPa  cycles
   1  -419.70008     649.44        0.1957        -0.046      20
   2  -419.68903    637.503        0.1864         0.388      12
   3  -419.71372    647.748        0.0607        -0.094      14
   4  -419.71527    646.705        0.0625        -0.043      11
   5  -419.71589    647.993        0.0609        -0.034      11
   6  -419.71485    650.166        0.0403        -0.212      14
   7  -419.71642     648.08         0.043        -0.028      11
   8  -419.71669    648.631         0.048        -0.105      11
   9  -419.71637    648.912        0.0573        -0.129      11
  10  -419.71628    649.055        0.0189        -0.123      12

VASP's OSZICAR for Ni2H5Br3N2, on the final 3×3×3 k-mesh:
       N       E                     dE             d eps       ncg     rms          rms(c)
DAV:   1     0.546102993779E+04    0.54610E+04   -0.13774E+05 20115   0.295E+03
DAV:   2     0.617619482795E+03   -0.48434E+04   -0.44842E+04 22410   0.108E+03
DAV:   3    -0.366039533674E+03   -0.98366E+03   -0.89440E+03 23520   0.625E+02
DAV:   4    -0.522527698999E+03   -0.15649E+03   -0.14747E+03 23295   0.350E+02
DAV:   5    -0.541410775508E+03   -0.18883E+02   -0.18017E+02 22905   0.151E+02
DAV:   6    -0.543932088288E+03   -0.25213E+01   -0.24269E+01 23370   0.336E+01    0.710E+01
DAV:   7    -0.422099985097E+03    0.12183E+03   -0.36482E+02 20085   0.353E+02    0.362E+01
DAV:   8    -0.418630950105E+03    0.34690E+01   -0.36852E+01 20835   0.148E+02    0.177E+01
DAV:   9    -0.419275102141E+03   -0.64415E+00   -0.10653E+01 21165   0.532E+01    0.113E+01
DAV:  10    -0.419571038165E+03   -0.29594E+00   -0.50987E+00 23520   0.236E+01    0.679E+00
DAV:  11    -0.419707527534E+03   -0.13649E+00   -0.94089E-01 23190   0.220E+01    0.336E+00
DAV:  12    -0.419737083365E+03   -0.29556E-01   -0.46650E-01 21855   0.122E+01    0.121E+00
DAV:  13    -0.419731024980E+03    0.60584E-02   -0.53970E-02 21960   0.667E+00    0.617E-01
DAV:  14    -0.419732564344E+03   -0.15394E-02   -0.25433E-02 22995   0.289E+00    0.264E-01
DAV:  15    -0.419733666636E+03   -0.11023E-02   -0.77632E-03 20865   0.167E+00    0.119E-01
DAV:  16    -0.419734098860E+03   -0.43222E-03   -0.10107E-03 23175   0.483E-01    0.744E-02
DAV:  17    -0.419734246111E+03   -0.14725E-03   -0.33778E-04 21045   0.381E-01    0.460E-02
DAV:  18    -0.419734215705E+03    0.30406E-04   -0.16401E-05 11835   0.175E-01    0.224E-02
DAV:  19    -0.419734197097E+03    0.18608E-04   -0.90936E-05 14865   0.127E-01    0.105E-02
DAV:  20    -0.419734199838E+03   -0.27404E-05   -0.32457E-05 11505   0.640E-02
   1 F= -.41973420E+03 E0= -.41973420E+03  d E =-.575784E-12  mag=    16.0000

Ni2H7Br2N3, as DFT relaxed it:
P1; a 5.285, b 5.622, c 6.571, α 79.6, β 82.4, γ 63.8
Ni 0.556 0.957 0.941
Ni 0.016 0.133 0.770
H 0.602 0.713 0.293
H 0.576 0.208 0.602
H 0.358 0.656 0.898
H 0.303 0.742 0.220
H 0.808 0.898 0.602
H 0.315 0.001 0.292
H 0.480 0.754 0.675
Br 0.064 0.440 0.476
Br 0.751 0.178 0.111
N 0.427 0.840 0.213
N 0.372 0.819 0.809
N 0.723 0.051 0.690
Ni has 4 Br/N at 1.86–2.47 Å; H has 1 N at 1.02 Å.

The relaxation of Ni2H7Br2N3 on the coarser k-mesh, printed by the script:
step   energy/eV  volume/Å³  force/(eV/Å)  pressure/GPa  cycles
   1   -107.1632    177.782        0.2904        -0.636      24
   2  -107.17272     174.25        0.3184        -0.352      15
   3  -107.18405     173.13        0.0945        -0.268      14
   4  -107.18404    170.928        0.1362        -0.007      12
   5  -107.18679    171.552        0.0311        -0.044      12
   6  -107.18734     172.62         0.056        -0.229      13
   7  -107.18758    172.001        0.0127        -0.133      12

VASP's OSZICAR for Ni2H7Br2N3, on the final 5×5×4 k-mesh:
       N       E                     dE             d eps       ncg     rms          rms(c)
DAV:   1     0.861760004596E+03    0.86176E+03   -0.42530E+04 22408   0.271E+03
DAV:   2    -0.229152789465E+02   -0.88468E+03   -0.83613E+03 21680   0.105E+03
DAV:   3    -0.134450551949E+03   -0.11154E+03   -0.10952E+03 21904   0.341E+02
DAV:   4    -0.142272164754E+03   -0.78216E+01   -0.77461E+01 22224   0.832E+01
DAV:   5    -0.142556084762E+03   -0.28392E+00   -0.28202E+00 20208   0.153E+01
DAV:   6    -0.142596707353E+03   -0.40623E-01   -0.40556E-01 22008   0.595E+00    0.410E+01
DAV:   7    -0.109979895599E+03    0.32617E+02   -0.14771E+02 20384   0.391E+02    0.273E+01
DAV:   8    -0.106922023010E+03    0.30579E+01   -0.15247E+01 19848   0.209E+02    0.144E+01
DAV:   9    -0.107058106302E+03   -0.13608E+00   -0.28161E+00 21024   0.666E+01    0.938E+00
DAV:  10    -0.107134663831E+03   -0.76558E-01   -0.24674E+00 22168   0.525E+01    0.456E+00
DAV:  11    -0.107154005117E+03   -0.19341E-01   -0.28832E-01 22152   0.246E+01    0.288E+00
DAV:  12    -0.107190191827E+03   -0.36187E-01   -0.25381E-01 22212   0.215E+01    0.163E+00
DAV:  13    -0.107184006951E+03    0.61849E-02   -0.80923E-02 19414   0.160E+01    0.511E-01
DAV:  14    -0.107187057772E+03   -0.30508E-02   -0.16628E-02 21480   0.408E+00    0.220E-01
DAV:  15    -0.107187283648E+03   -0.22588E-03   -0.33800E-03 21448   0.251E+00    0.110E-01
DAV:  16    -0.107187546561E+03   -0.26291E-03   -0.39330E-04 21412   0.651E-01    0.680E-02
DAV:  17    -0.107187745169E+03   -0.19861E-03   -0.27458E-04 20340   0.628E-01    0.471E-02
DAV:  18    -0.107187792926E+03   -0.47757E-04   -0.10140E-04 21204   0.547E-01    0.333E-02
DAV:  19    -0.107187800121E+03   -0.71948E-05   -0.34257E-05 14049   0.289E-01    0.205E-02
DAV:  20    -0.107187809863E+03   -0.97420E-05   -0.15647E-05 11986   0.201E-01    0.161E-02
DAV:  21    -0.107187814985E+03   -0.51221E-05   -0.19382E-05 10768   0.221E-01    0.105E-02
DAV:  22    -0.107187815096E+03   -0.11061E-06   -0.78661E-06  8563   0.157E-01
   1 F= -.10718782E+03 E0= -.10718782E+03  d E =-.313193E-42  mag=     1.9999

NiH3Br2N, as DFT relaxed it:
P1; a 7.461, b 9.149, c 11.987, α 83.4, β 80.6, γ 77.9
Ni 0.345 0.821 0.515
Ni 0.002 0.682 0.017
Ni 0.353 0.321 0.981
Ni 0.012 0.181 0.484
Ni 0.845 0.821 0.515
Ni 0.502 0.680 0.019
Ni 0.853 0.320 0.983
Ni 0.511 0.182 0.484
H 0.041 0.095 0.876
H 0.001 0.325 0.286
H 0.919 0.787 0.217
H 0.467 0.560 0.618
H 0.825 0.103 0.871
H 0.359 0.677 0.713
H 0.535 0.813 0.193
H 0.110 0.409 0.359
H 0.937 0.216 0.783
H 0.813 0.906 0.125
H 0.887 0.440 0.382
H 0.744 0.595 0.642
H 0.451 0.067 0.886
H 0.496 0.326 0.287
H 0.320 0.805 0.199
H 0.967 0.561 0.619
H 0.319 0.188 0.808
H 0.854 0.678 0.714
H 0.029 0.900 0.128
H 0.610 0.408 0.357
H 0.533 0.198 0.800
H 0.406 0.934 0.113
H 0.387 0.442 0.383
H 0.243 0.596 0.643
Br 0.656 0.703 0.402
Br 0.111 0.181 0.093
Br 0.248 0.821 0.907
Br 0.701 0.299 0.597
Br 0.534 0.948 0.623
Br 0.822 0.055 0.376
Br 0.765 0.524 0.124
Br 0.591 0.478 0.877
Br 0.155 0.703 0.402
Br 0.607 0.181 0.093
Br 0.743 0.821 0.907
Br 0.200 0.299 0.598
Br 0.034 0.947 0.624
Br 0.322 0.055 0.376
Br 0.263 0.524 0.123
Br 0.090 0.478 0.876
N 0.933 0.833 0.135
N 0.855 0.645 0.635
N 0.000 0.357 0.365
N 0.921 0.169 0.864
N 0.433 0.824 0.143
N 0.356 0.645 0.635
N 0.499 0.358 0.365
N 0.421 0.177 0.857
Ni has 6 Br/N at 2.03–2.60 Å; H has 1 N at 1.02 Å.

The relaxation of NiH3Br2N on the coarser k-mesh, printed by the script:
step   energy/eV  volume/Å³  force/(eV/Å)  pressure/GPa  cycles
   1  -494.76488    787.683        0.1107          0.08      19
   2  -494.75153    775.256        0.1077         0.458      14
   3  -494.77002     786.49        0.0342        -0.104      12

VASP's OSZICAR for NiH3Br2N, on the final 3×3×2 k-mesh:
       N       E                     dE             d eps       ncg     rms          rms(c)
DAV:   1     0.592656380868E+04    0.59266E+04   -0.15134E+05 15135   0.278E+03
DAV:   2     0.682272203158E+03   -0.52443E+04   -0.48682E+04 16605   0.104E+03
DAV:   3    -0.407143575180E+03   -0.10894E+04   -0.99195E+03 18000   0.617E+02
DAV:   4    -0.593321637958E+03   -0.18618E+03   -0.17574E+03 17835   0.358E+02
DAV:   5    -0.617548349389E+03   -0.24227E+02   -0.23153E+02 17310   0.160E+02
DAV:   6    -0.621190672231E+03   -0.36423E+01   -0.34816E+01 17715   0.369E+01    0.710E+01
DAV:   7    -0.496473341936E+03    0.12472E+03   -0.39387E+02 14985   0.337E+02    0.357E+01
DAV:   8    -0.493761469382E+03    0.27119E+01   -0.40002E+01 16185   0.135E+02    0.182E+01
DAV:   9    -0.494466124819E+03   -0.70466E+00   -0.12430E+01 16080   0.583E+01    0.106E+01
DAV:  10    -0.494638018705E+03   -0.17189E+00   -0.45493E+00 17985   0.245E+01    0.555E+00
DAV:  11    -0.494910490995E+03   -0.27247E+00   -0.13801E+00 17910   0.224E+01    0.331E+00
DAV:  12    -0.494793821376E+03    0.11667E+00   -0.49570E-01 15450   0.248E+01    0.862E-01
DAV:  13    -0.494820637500E+03   -0.26816E-01   -0.14763E-01 17685   0.500E+00    0.865E-01
DAV:  14    -0.494815811389E+03    0.48261E-02   -0.48286E-02 14910   0.731E+00    0.196E-01
DAV:  15    -0.494817544734E+03   -0.17333E-02   -0.86371E-03 17685   0.807E-01    0.148E-01
DAV:  16    -0.494817505456E+03    0.39278E-04   -0.69856E-04 15945   0.632E-01    0.705E-02
DAV:  17    -0.494817532123E+03   -0.26667E-04   -0.37366E-04 14715   0.309E-01    0.274E-02
DAV:  18    -0.494817523717E+03    0.84064E-05   -0.39424E-05  8730   0.122E-01
   1 F= -.49481752E+03 E0= -.49481752E+03  d E =-.138724E-19  mag=    16.0002

N, as DFT relaxed it:
P42/mnm; a 3.963, b 3.963, c 5.140, α 90.0, β 90.0, γ 90.0
N 4f 0.902 0.902 0.000
N–N contacts of 1.10 Å.

The relaxation of N on the coarser k-mesh, printed by the script:
step  energy/eV  volume/Å³  force/(eV/Å)  pressure/GPa  cycles
   1  -36.09055     89.163        0.7985          0.74       8
   2   -36.0929     87.388        0.8177         0.817       9
   3  -36.09998     82.655        0.3877         0.419       8
   4  -36.10111     82.069        0.0048        -0.115       8
   5  -36.10132     81.142        0.0217        -0.126       8
   6  -36.10168     80.093        0.0029        -0.033       7
   7  -36.10164     80.718        0.0047        -0.097       9

VASP's OSZICAR for N, on the final 8×8×7 k-mesh:
       N       E                     dE             d eps       ncg     rms          rms(c)
DAV:   1    -0.361053631747E+02   -0.36105E+02   -0.62533E-01  2880   0.129E+01    0.654E-01
DAV:   2    -0.361016075622E+02    0.37556E-02   -0.13183E-02  3856   0.107E+00    0.344E-01
DAV:   3    -0.361016013396E+02    0.62225E-05   -0.34395E-03  4232   0.624E-01    0.723E-02
DAV:   4    -0.361016442937E+02   -0.42954E-04   -0.12937E-04  4576   0.113E-01    0.242E-02
DAV:   5    -0.361016557578E+02   -0.11464E-04   -0.96922E-06  3792   0.270E-02    0.373E-03
DAV:   6    -0.361016569799E+02   -0.12221E-05   -0.75123E-07  3240   0.107E-02    0.120E-03
DAV:   7    -0.361016577016E+02   -0.72174E-06   -0.36364E-07  3216   0.700E-03
   1 F= -.36101658E+02 E0= -.36101658E+02  d E =-.258991E-11

H4BrN, as DFT relaxed it:
P-43m; a 3.987, b 3.987, c 3.987, α 90.0, β 90.0, γ 90.0
H 4e 0.150 0.150 0.850
Br 1b 0.500 0.500 0.500
N 1a 0.000 0.000 0.000
H has 1 N at 1.03 Å.

The relaxation of H4BrN on the coarser k-mesh, printed by the script:
step  energy/eV  volume/Å³  force/(eV/Å)  pressure/GPa  cycles
   1  -39.26822     64.012        0.1157         -0.03       7
   2  -39.26816     62.741        0.1235         0.478       8
   3  -39.26958     63.366        0.0025        -0.186       9

VASP's OSZICAR for H4BrN, on the final 6×6×6 k-mesh:
       N       E                     dE             d eps       ncg     rms          rms(c)
DAV:   1    -0.392709462670E+02   -0.39271E+02   -0.38808E-01  1344   0.373E+00    0.339E-01
DAV:   2    -0.392719780605E+02   -0.10318E-02   -0.85770E-03  1856   0.443E-01    0.218E-01
DAV:   3    -0.392723287138E+02   -0.35065E-03   -0.75610E-04  1408   0.124E-01    0.257E-02
DAV:   4    -0.392723562037E+02   -0.27490E-04   -0.32265E-05  1856   0.264E-02    0.879E-03
DAV:   5    -0.392723638184E+02   -0.76147E-05   -0.11005E-05  1424   0.116E-02    0.386E-03
DAV:   6    -0.392723649504E+02   -0.11320E-05   -0.11138E-06  1728   0.438E-03
   1 F= -.39272365E+02 E0= -.39272365E+02  d E =-.831604E-27

The lowest states of the two searches for Ni3H5Br2N3, in the potential:
group  atoms  Å³/atom  meV/atom
P1        26    13.34       0.0
P1        26    13.18      16.2
P1        26    12.93      17.8
P1        52    13.24      22.7
P1        26    12.95      23.2
P1        26    13.40      23.3
P1        26    12.40      24.4
P1        26    12.88      24.8
P1        26    13.79      25.3
P1        26    14.22      25.7
P1        13    13.52      26.0
P1        26    12.82      26.8

The lowest of them:
P1; a 5.312, b 5.437, c 12.348, α 93.5, β 102.1, γ 93.7
Ni 0.189 0.838 0.583
Ni 0.801 0.044 0.656
Ni 0.981 0.635 0.753
Ni 0.187 0.838 0.083
Ni 0.799 0.044 0.156
Ni 0.979 0.635 0.253
H 0.522 0.939 0.979
H 0.567 0.416 0.686
H 0.752 0.615 0.556
H 0.709 0.319 0.801
H 0.435 0.188 0.533
H 0.524 0.939 0.479
H 0.565 0.417 0.185
H 0.750 0.615 0.056
H 0.707 0.320 0.301
H 0.433 0.188 0.033
Br 0.152 0.532 0.940
Br 0.232 0.027 0.768
Br 0.153 0.533 0.440
Br 0.230 0.027 0.268
N 0.738 0.357 0.725
N 0.878 0.732 0.613
N 0.489 0.016 0.551
N 0.737 0.358 0.225
N 0.876 0.732 0.113
N 0.487 0.016 0.051
Ni has 4 Br/N at 1.82–2.42 Å; H has 1 N at 1.02 Å.

The lowest states of the two searches for Ni2H5Br3N2, in the potential:
group  atoms  Å³/atom  meV/atom
P1        48    13.53       0.0
P1        48    13.70       3.8
P1        24    13.68       4.2
P1        24    13.71       4.8
P1        48    13.90       7.5
P1        48    13.83       7.6
P-1       24    14.15      11.2
P-1       24    14.15      11.2
P1        24    13.62      16.6
P1        24    14.44      21.5
P1        24    14.04      24.2
P1        24    14.07      24.3

The lowest of them:
P1; a 7.471, b 8.619, c 10.450, α 79.0, β 79.6, γ 89.9
Ni 0.074 0.966 0.004
Ni 0.981 0.407 0.382
Ni 0.528 0.191 0.185
Ni 0.167 0.582 0.630
Ni 0.479 0.406 0.379
Ni 0.620 0.782 0.830
Ni 0.029 0.192 0.188
Ni 0.666 0.573 0.630
H 0.906 0.906 0.244
H 0.499 0.909 0.326
H 0.033 0.966 0.763
H 0.247 0.983 0.762
H 0.932 0.480 0.146
H 0.123 0.139 0.763
H 0.646 0.477 0.142
H 0.213 0.595 0.866
H 0.498 0.496 0.868
H 0.712 0.492 0.868
H 0.419 0.905 0.191
H 0.119 0.904 0.245
H 0.634 0.906 0.185
H 0.517 0.070 0.823
H 0.653 0.063 0.682
H 0.432 0.478 0.142
H 0.733 0.069 0.817
H 0.147 0.480 0.145
H 0.998 0.585 0.867
H 0.114 0.424 0.873
Br 0.820 0.764 0.006
Br 0.916 0.788 0.618
Br 0.229 0.611 0.382
Br 0.824 0.207 0.009
Br 0.920 0.367 0.631
Br 0.229 0.181 0.388
Br 0.328 0.765 0.005
Br 0.424 0.789 0.616
Br 0.729 0.607 0.381
Br 0.322 0.206 0.008
Br 0.414 0.367 0.630
Br 0.726 0.182 0.390
N 0.519 0.953 0.227
N 0.124 0.022 0.802
N 0.528 0.417 0.186
N 0.617 0.556 0.825
N 0.026 0.962 0.196
N 0.632 0.021 0.782
N 0.028 0.419 0.190
N 0.118 0.540 0.829
Ni has 6 Br/N at 1.95–2.87 Å; H has 1 N at 1.02 Å.

The lowest states of the two searches for Ni4H5Br4N3, in the potential:
group  atoms  Å³/atom  meV/atom
P1        16    14.49       0.0
P1        32    14.54       7.6
P1        16    14.42       9.1
P1        32    15.10      14.1
P1        32    14.58      17.3
P1        32    15.39      17.4
P1        32    16.18      17.8
P1        64    15.60      17.9
P1        32    15.45      18.7
P1        64    16.19      19.5
P1        32    15.36      19.7
P1        16    15.87      19.9

The lowest of them:
P1; a 3.702, b 7.105, c 9.498, α 75.6, β 79.0, γ 75.2
Ni 0.005 0.720 0.388
Ni 0.556 0.488 0.516
Ni 0.108 0.216 0.686
Ni 0.619 0.887 0.997
H 0.941 0.594 0.646
H 0.004 0.532 0.100
H 0.588 0.563 0.195
H 0.655 0.504 0.033
H 0.394 0.849 0.484
Br 0.497 0.260 0.872
Br 0.230 0.839 0.818
Br 0.731 0.134 0.518
Br 0.999 0.960 0.166
N 0.477 0.743 0.422
N 0.022 0.501 0.574
N 0.726 0.588 0.091
Ni has 4 or 6 Br/N at 1.78–2.62 Å; H has 1 N at 1.01–1.03 Å.

The lowest states of the two searches for Ni2H7Br2N3, in the potential:
group  atoms  Å³/atom  meV/atom
P1        14    12.70       0.0
P1        14    12.24       4.8
P1        28    12.60       7.5
P1        14    13.82      11.1
P1        14    13.55      14.4
P1        28    11.95      16.6
P1        28    12.94      18.5
P1        28    11.94      20.5
P1        14    11.93      20.6
P1        14    12.38      23.3
P1        14    12.15      23.8
P1        14    11.90      24.5

The lowest of them:
P1; a 5.411, b 5.714, c 6.667, α 93.1, β 98.9, γ 118.1
Ni 0.486 0.045 0.943
Ni 0.862 0.866 0.764
H 0.692 0.288 0.294
H 0.222 0.800 0.601
H 0.970 0.337 0.900
H 0.948 0.251 0.219
H 0.293 0.109 0.607
H 0.687 0.997 0.290
H 0.751 0.236 0.679
Br 0.505 0.564 0.474
Br 0.085 0.833 0.107
N 0.733 0.158 0.213
N 0.799 0.173 0.811
N 0.228 0.954 0.690
Ni has 4 Br/N at 1.88–2.47 Å; H has 1 N at 1.02 Å.

The lowest states of the two searches for Ni2H3BrN2, in the potential:
group  atoms  Å³/atom  meV/atom
P1        32    13.76       0.0
P1        32    12.94       5.0
P1        32    14.00       6.3
P1        32    13.69       7.6
P1        64    13.45       8.1
P1        32    13.35       8.6
P-1       16    10.55      31.7
Cm        16    10.59      32.8
P1        32    11.19      42.1
P1        64    11.01      47.7
P1        32    11.38      48.7
P1        16    11.36      48.7

The lowest of them:
P1; a 5.097, b 9.154, c 9.798, α 78.5, β 84.0, γ 80.2
Ni 0.648 0.890 0.485
Ni 0.888 0.140 0.449
Ni 0.197 0.156 0.234
Ni 0.676 0.027 0.679
Ni 0.770 0.044 0.251
Ni 0.218 0.946 0.646
Ni 0.170 0.903 0.401
Ni 0.391 0.147 0.456
H 0.303 0.099 0.985
H 0.994 0.867 0.096
H 0.274 0.424 0.450
H 0.887 0.631 0.467
H 0.436 0.347 0.592
H 0.737 0.620 0.626
H 0.388 0.260 0.990
H 0.815 0.002 0.992
H 0.567 0.624 0.489
H 0.119 0.335 0.592
H 0.076 0.245 0.983
H 0.673 0.874 0.102
Br 0.763 0.237 0.775
Br 0.266 0.690 0.290
Br 0.413 0.878 0.857
Br 0.849 0.363 0.277
N 0.093 0.553 0.926
N 0.716 0.665 0.524
N 0.294 0.334 0.531
N 0.247 0.193 0.028
N 0.819 0.940 0.090
N 0.931 0.952 0.555
N 0.445 0.015 0.337
N 0.988 0.581 0.829
Ni has 2 or 3 Br/N at 1.77–2.43 Å; H has 1 N at 1.01–1.02 Å; N–N contacts of 1.10 Å.

The lowest states of the two searches for NiH3Br2N, in the potential:
group  atoms  Å³/atom  meV/atom
P-1       56    14.07       0.0
P1        56    14.06       0.1
P-1       28    14.07       0.1
P1        56    14.07       0.2
P1        28    14.07       0.2
P1        56    14.08       0.3
P1        28    14.09       0.5
P1        28    14.08       0.6
P1        28    14.19       1.2
P-1       14    14.23       5.6
P-1       28    14.25       5.6
P21/c     56    14.46       7.5

The lowest of them:
P1; a 7.445, b 9.155, c 12.015, α 83.6, β 80.6, γ 78.0
Ni 0.344 0.820 0.515
Ni 0.002 0.683 0.017
Ni 0.353 0.321 0.981
Ni 0.011 0.182 0.485
Ni 0.844 0.820 0.516
Ni 0.502 0.681 0.019
Ni 0.853 0.320 0.983
Ni 0.511 0.182 0.485
H 0.042 0.095 0.875
H 0.001 0.324 0.286
H 0.919 0.788 0.217
H 0.468 0.561 0.618
H 0.825 0.102 0.871
H 0.360 0.678 0.713
H 0.535 0.812 0.194
H 0.109 0.409 0.358
H 0.937 0.214 0.783
H 0.813 0.907 0.125
H 0.886 0.439 0.381
H 0.745 0.594 0.643
H 0.451 0.068 0.885
H 0.496 0.324 0.287
H 0.320 0.805 0.199
H 0.968 0.563 0.619
H 0.319 0.189 0.807
H 0.855 0.678 0.714
H 0.029 0.901 0.129
H 0.610 0.408 0.356
H 0.534 0.199 0.800
H 0.407 0.934 0.115
H 0.387 0.441 0.382
H 0.245 0.595 0.644
Br 0.655 0.703 0.403
Br 0.112 0.181 0.092
Br 0.248 0.820 0.907
Br 0.701 0.299 0.597
Br 0.534 0.948 0.623
Br 0.821 0.054 0.377
Br 0.766 0.524 0.123
Br 0.592 0.478 0.877
Br 0.153 0.703 0.403
Br 0.607 0.182 0.093
Br 0.743 0.821 0.908
Br 0.200 0.299 0.597
Br 0.034 0.948 0.623
Br 0.321 0.054 0.377
Br 0.263 0.525 0.123
Br 0.089 0.478 0.877
N 0.934 0.834 0.136
N 0.855 0.645 0.636
N 0.000 0.357 0.365
N 0.921 0.168 0.864
N 0.434 0.824 0.144
N 0.356 0.645 0.635
N 0.499 0.357 0.364
N 0.422 0.178 0.856
Ni has 6 Br/N at 2.03–2.60 Å; H has 1 N at 1.02 Å.
